# The linear electro-optic effect: RbXeF3, polymorph S37

The nominal charges in RbXeF3 are Rb +1, Xe +2 and F -1.

The modes are from r²SCAN+rVV10, and the response to a field from r²SCAN, in our DFT code.

A field changes the inverse of ε∞ by r times the field, which is the linear electro-optic effect. In a field too fast for the crystal to change its shape, r has two parts. The electrons' is −4d/n⁴ along a principal axis, from the second-harmonic tensor d that was calculated with the piezoelectricity. In pm/V, with the light's pairs xx, yy, zz, yz, xz and xy as rows and the field along x, y and z as columns, it is:

```
 0.000  -0.067   0.000
 0.000   0.025   0.000
 0.000   0.225   0.000
 0.163   0.000   0.190
 0.000   0.182   0.000
-0.064   0.000   0.157
```

The ions' part comes from modes that both carry a dipole p and have a Raman tensor R. A field E moves the mode by p·E/ω², which changes ε∞ by 4πR/V times that. The dipoles and tensors are those calculated for the infrared and Raman spectra. Each mode gives the following to r₄₃, the largest entry of the whole, and to its own largest entry, in pm/V:

| cm⁻¹ | Symmetry | Size of p (e/√amu) | Size of R (Å²/√amu) | To r₄₃ | Its largest |
| --- | --- | --- | --- | --- | --- |
| 30.3 | A | 0.0066 | 0.107 | 0.0000 | 0.1716 |
| 32.9 | B | 0.0463 | 0.160 | -1.2135 | 1.2135 |
| 47.4 | B | 0.0216 | 0.363 | -0.4836 | 0.4836 |
| 47.8 | A | 0.0375 | 0.122 | 0.0000 | 0.3929 |
| 54.2 | A | 0.0201 | 0.586 | 0.0000 | 0.7866 |
| 70.3 | A | 0.0075 | 0.304 | 0.0000 | 0.0645 |
| 78.1 | B | 0.0549 | 0.208 | 0.1132 | 0.2329 |
| 84.2 | B | 0.0607 | 0.742 | -1.0271 | 1.0271 |
| 85.0 | A | 0.0156 | 0.677 | 0.0000 | 0.3601 |
| 94.0 | A | 0.0154 | 0.321 | 0.0000 | 0.0995 |
| 95.3 | B | 0.0209 | 0.285 | -0.0258 | 0.0916 |
| 127.8 | A | 0.0092 | 1.210 | 0.0000 | 0.1004 |
| 128.3 | B | 0.0531 | 0.962 | 0.2854 | 0.5212 |
| 161.9 | A | 0.0066 | 0.208 | 0.0000 | 0.0112 |
| 170.2 | B | 0.4576 | 0.114 | -0.1612 | 0.2167 |
| 185.8 | A | 0.4022 | 0.334 | 0.0000 | 0.7539 |
| 189.7 | B | 0.5239 | 0.100 | 0.0219 | 0.2067 |
| 192.3 | A | 0.2139 | 0.103 | 0.0000 | 0.1178 |
| 197.3 | B | 0.1913 | 0.127 | 0.1109 | 0.1109 |
| 206.6 | B | 0.1482 | 0.198 | -0.0739 | 0.1116 |
| 207.7 | A | 0.0185 | 0.171 | 0.0000 | 0.0146 |
| 239.1 | B | 0.0559 | 0.077 | -0.0070 | 0.0101 |
| 243.5 | A | 0.0680 | 0.302 | 0.0000 | 0.0657 |
| 478.4 | A | 0.8429 | 0.694 | 0.0000 | 0.4285 |
| 485.2 | B | 0.5702 | 0.472 | 0.0061 | 0.1989 |
| 490.0 | A | 0.0880 | 5.594 | 0.0000 | 0.3391 |
| 493.7 | B | 0.0720 | 3.600 | -0.0073 | 0.1847 |

Together with the electrons' part, the tensor at zero strain is:

```
 0.000  -0.396   0.000
 0.000  -0.002   0.000
 0.000  -0.050   0.000
-0.185   0.000  -2.272
 0.000  -0.477   0.000
-0.238   0.000  -0.594
```

So r₄₃ is 0.190 from the electrons plus -2.462 from the ions, or -2.272 pm/V. The estimate for d gives an error of 0.001, an error of 0.0302 Å² in each atom's Raman slopes 0.062, the tests of the frequencies 0.005 and the error of ε∞ 0.000, which is 0.062 in quadrature. A slow field also strains the crystal, which adds a part that isn't included. The light's frequency is taken as zero.

The error bars are numerical, and rounded up. They leave out the functional's own error, which is usually the larger, and all effects of temperature.
